# HSE06 under pressure for F1-1: Na4SrTe2F2

Its self-consistent runs, the preliminary ones and those for corrections included. Energies and band edges depend on the cutoff and k-points, and different programs and functionals share no zero. A gap that is reported also takes in k-points off these meshes
| Program | Functional | Cutoff (eV) | Cell | Å³/atom | k-points | Energy (eV) | Band edges on its mesh (eV) | Pressure (GPa) | Largest force (eV/Å) |
| --- | --- | --- | --- | --- | --- | --- | --- | --- | --- |
| Our DFT code | r2scan+rvv10 | 500 | Na8Sr2Te4F4 | 21.994 | 34 | −50248.32388 | 5.5123 8.5677 | 0.071 | 0.0004 |
| Our DFT code | r2scan+rvv10 | 500 | Na8Sr2Te4F4 | 22.215 | 34 | −50248.31928 | 5.4328 8.4220 | −0.274 | 0.0019 |
| Our DFT code | r2scan+rvv10 | 500 | Na8Sr2Te4F4 | 22.215 | 34 | −50248.31450 | 5.3722 8.4296 | −0.328 | 0.0009 |
| Our DFT code | r2scan+rvv10 | 500 | Na8Sr2Te4F4 | 22.215 | 34 | −50248.31739 | 5.4384 8.4113 | −0.290 | 0.0006 |
| Our DFT code | r2scan+rvv10 | 500 | Na8Sr2Te4F4 | 21.559 | 34 | −50248.30124 | 5.7036 8.8087 | 0.857 | 0.0016 |
| Our DFT code | r2scan+rvv10 | 500 | Na8Sr2Te4F4 | 22.438 | 34 | −50248.30948 | 5.3251 8.2769 | −0.648 | 0.0010 |
| Our DFT code | hse06 | 500 | Na8Sr2Te4F4 | 21.994 | 12 | −50180.59906 | 5.2412 8.5308 |  |  |
| Our DFT code | r2scan+rvv10 | 500 | Na8Sr2Te4F4 | 21.559 | 12 | −50248.30015 | 5.7039 8.8129 |  |  |
| Our DFT code | r2scan+rvv10 | 500 | Na8Sr2Te4F4 | 21.994 | 12 | −50248.32280 | 5.5126 8.5678 |  |  |
| Our DFT code | r2scan+rvv10 | 500 | Na8Sr2Te4F4 | 22.438 | 12 | −50248.30843 | 5.3253 8.2770 |  |  |
| Our DFT code | hse06 | 500 | Na8Sr2Te4F4 | 21.559 | 12 | −50180.53215 | 5.4331 8.8279 |  |  |
| Our DFT code | hse06 | 500 | Na8Sr2Te4F4 | 21.994 | 12 | −50180.59982 | 5.2437 8.5301 |  |  |
| Our DFT code | hse06 | 500 | Na8Sr2Te4F4 | 22.438 | 12 | −50180.63062 | 5.0584 8.2397 |  |  |
